# A search for the first reaction for F1-1: K6Rb6Tl6Hg7Au7F32

Its self-consistent runs, the preliminary ones and those for corrections included. Energies and band edges depend on the program, functional, cutoff and k-points
| Program | Functional | Cutoff (eV) | Cell | Å³/atom | k-points | Energy (eV) | Pressure (GPa) | Largest force (eV/Å) |
| --- | --- | --- | --- | --- | --- | --- | --- | --- |
| VASP | r2scan+rvv10 (spin) | 500 | Hg10Au12 | 20.494 | 6 | −1080.06531 |  | 0.0556 |
| VASP | r2scan+rvv10 | 600 | Hg10Au12 | 19.959 | 6 | −1080.37821 | 0.065 | 0.0091 |
| VASP | r2scan+rvv10 (spin) | 500 | Hg10Au12 | 19.959 | 15 | −1080.23804 |  | 0.0231 |
| VASP | r2scan+rvv10 | 500 | Hg10Au12 | 19.959 | 15 | −1080.23803 |  | 0.0203 |
| VASP | r2scan+rvv10 | 600 | Hg10Au12 | 19.959 | 21 | −1080.43556 | 0.022 | 0.0269 |
| VASP | r2scan+rvv10 (spin) | 500 | Hg2F2 | 18.699 | 12 | −108.46043 |  | 0.0770 |
| VASP | r2scan+rvv10 | 600 | Hg2F2 | 17.848 | 9 | −108.48273 | −0.116 | 0.0014 |
| VASP | r2scan+rvv10 | 600 | Hg2F2 | 17.848 | 34 | −108.48373 | 0.029 | 0.0025 |
| VASP | r2scan+rvv10 (spin) | 500 | Tl4F4 | 21.584 | 12 | −236.75973 |  | 0.0408 |
| VASP | r2scan+rvv10 | 600 | Tl4F4 | 20.552 | 10 | −236.77551 | −0.010 | 0.0044 |
| VASP | r2scan+rvv10 | 600 | Tl4F4 | 20.552 | 30 | −236.77499 | −0.029 | 0.0035 |
| VASP | r2scan+rvv10 (spin) | 500 | K8Tl4F20 | 15.714 | 6 | −416.19627 |  | 0.0569 |
| VASP | r2scan+rvv10 | 600 | K8Tl4F20 | 15.334 | 5 | −416.13934 | 0.049 | 0.0068 |
| VASP | r2scan+rvv10 | 600 | K8Tl4F20 | 15.334 | 16 | −416.14066 | 0.013 | 0.0072 |
| VASP | r2scan+rvv10 (spin) | 500 | K2Rb4Tl2F12 | 19.574 | 8 | −272.55321 |  | 0.0869 |
| VASP | r2scan+rvv10 | 600 | K2Rb4Tl2F12 | 19.142 | 5 | −272.49736 | −0.005 | 0.0040 |
| VASP | r2scan+rvv10 | 600 | K2Rb4Tl2F12 | 19.142 | 22 | −272.49731 | 0.004 | 0.0039 |
| VASP | r2scan+rvv10 (spin) | 500 | Si10O16 | 19.037 | 7 | −242.55733 |  | 0.3786 |
| VASP | r2scan+rvv10 | 600 | Si10O16 | 17.386 | 6 | −242.94492 | 0.228 | 0.4389 |
| VASP | r2scan+rvv10 | 600 | Si10O16 | 17.162 | 7 | −242.96255 | −0.010 | 0.0374 |
| VASP | r2scan+rvv10 | 600 | Si10O16 | 17.162 | 26 | −242.96272 | −0.002 | 0.0370 |
| VASP | r2scan+rvv10 (spin) | 500 | Si12O26 | 24.976 | 4 | −353.94019 |  | 2.5350 |
| VASP | r2scan+rvv10 (spin) | 600 | Si12O26 | 21.071 | 4 | −354.52090 | 0.014 | 0.0269 |
| VASP | r2scan+rvv10 (spin) | 600 | Si12O26 | 21.026 | 4 | −354.51928 | 0.012 | 0.0147 |
| VASP | r2scan+rvv10 | 500 | Si12O26 | 21.026 | 4 | −350.92924 |  | 1.7684 |
| VASP | r2scan+rvv10 (spin) | 500 | Si12O26 | 21.026 | 4 | −354.54772 |  | 0.0184 |
| VASP | r2scan+rvv10 (spin) | 500 | Si12O26 | 21.026 | 4 | −354.54314 |  | 0.0219 |
| VASP | r2scan+rvv10 (spin) | 500 | Si12O26 | 21.026 | 4 | −354.54385 |  | 0.0187 |
| VASP | r2scan+rvv10 (spin) | 500 | Si12O26 | 21.026 | 4 | −354.54532 |  | 0.0169 |
| VASP | r2scan+rvv10 (spin) | 600 | Si12O26 | 21.026 | 13 | −354.51939 | −0.001 | 0.0145 |
| VASP | r2scan+rvv10 (spin) | 500 | Si12O26 | 24.976 | 7 | −353.94159 |  | 2.5230 |
| VASP | r2scan+rvv10 (spin) | 500 | Si12O26 | 24.976 | 7 | −353.94149 |  | 2.5224 |
| VASP | r2scan+rvv10 (spin) | 500 | Si12O26 | 24.976 | 7 | −353.94236 |  | 2.5099 |
| VASP | r2scan+rvv10 (spin) | 500 | Si12O26 | 24.976 | 7 | −353.94170 |  | 2.5090 |
| VASP | r2scan+rvv10 (spin) | 600 | Si12O26 | 21.085 | 4 | −354.51639 | −0.019 | 0.0235 |
| VASP | r2scan+rvv10 (spin) | 600 | Si12O26 | 21.020 | 4 | −354.51544 | 0.012 | 0.0126 |
| VASP | r2scan+rvv10 (spin) | 500 | Si3O6 | 12.652 | 13 | −88.07432 |  | 0.0494 |
| VASP | r2scan+rvv10 | 600 | Si3O6 | 12.206 | 7 | −88.09408 | −0.076 | 0.0245 |
| VASP | r2scan+rvv10 | 600 | Si3O6 | 12.206 | 27 | −88.09413 | −0.070 | 0.0245 |
| VASP | r2scan+rvv10 (spin) | 500 | Si3O6 | 12.651 | 13 | −88.07486 |  | 0.0478 |
| VASP | r2scan+rvv10 | 600 | Si3O6 | 12.202 | 7 | −88.09402 | −0.085 | 0.0252 |
| VASP | r2scan+rvv10 | 600 | Si3O6 | 12.202 | 27 | −88.09409 | −0.089 | 0.0248 |
| VASP | r2scan+rvv10 (spin) | 500 | Si6O12 | 12.727 | 9 | −176.09849 |  | 0.1143 |
| VASP | r2scan+rvv10 | 600 | Si6O12 | 12.127 | 9 | −176.16786 | 0.059 | 0.0090 |
| VASP | r2scan+rvv10 | 600 | Si6O12 | 12.127 | 35 | −176.16774 | 0.035 | 0.0101 |
| VASP | r2scan+rvv10 (spin) | 500 | K1F1 | 18.802 | 10 | −16.90107 |  | 0.0000 |
| VASP | r2scan+rvv10 | 600 | K1F1 | 18.371 | 10 | −16.90203 | 0.036 | 0.0000 |
| VASP | r2scan+rvv10 | 600 | K1F1 | 18.371 | 29 | −16.90196 | 0.000 | 0.0000 |
| VASP | r2scan+rvv10 (spin) | 500 | Hg4O4 | 16.745 | 16 | −221.33204 |  | 0.0650 |
| VASP | r2scan+rvv10 | 600 | Hg4O4 | 16.084 | 10 | −221.40338 | 0.040 | 0.0021 |
| VASP | r2scan+rvv10 | 600 | Hg4O4 | 16.084 | 36 | −221.39152 | 0.082 | 0.0040 |
| VASP | r2scan+rvv10 (spin) | 500 | K6Si2F14 | 14.605 | 7 | −179.75614 |  | 0.0309 |
| VASP | r2scan+rvv10 | 600 | K6Si2F14 | 14.164 | 5 | −179.70760 | 0.063 | 0.0021 |
| VASP | r2scan+rvv10 | 600 | K6Si2F14 | 14.164 | 15 | −179.70736 | 0.041 | 0.0030 |
| VASP | r2scan+rvv10 (spin) | 500 | Rb6Si2F14 | 16.447 | 7 | −225.93550 |  | 0.0233 |
| VASP | r2scan+rvv10 | 600 | Rb6Si2F14 | 15.966 | 5 | −225.90477 | 0.037 | 0.0042 |
| VASP | r2scan+rvv10 | 600 | Rb6Si2F14 | 15.966 | 12 | −225.90470 | 0.043 | 0.0042 |
| VASP | r2scan+rvv10 (spin) | 500 | Au2Hg2 | 22.908 | 15 | −196.19535 |  | 0.0000 |
| VASP | r2scan+rvv10 | 600 | Au2Hg2 | 22.469 | 15 | −196.24441 | −0.101 | 0.0000 |
| VASP | r2scan+rvv10 (spin) | 500 | Au2Hg2 | 22.469 | 40 | −196.22598 |  | 0.0000 |
| VASP | r2scan+rvv10 | 500 | Au2Hg2 | 22.469 | 40 | −196.22599 |  | 0.0000 |
| VASP | r2scan+rvv10 | 600 | Au2Hg2 | 22.469 | 114 | −196.24522 | 0.081 | 0.0000 |
| VASP | r2scan+rvv10 (spin) | 500 | K4Si2F12 | 13.793 | 8 | −145.88964 |  | 0.0927 |
| VASP | r2scan+rvv10 | 600 | K4Si2F12 | 13.277 | 6 | −145.90133 | 0.106 | 0.0074 |
| VASP | r2scan+rvv10 | 600 | K4Si2F12 | 13.277 | 21 | −145.90154 | 0.095 | 0.0060 |
| VASP | r2scan+rvv10 (spin) | 500 | K2Rb4Si2F14 | 15.804 | 8 | −210.52345 |  | 0.0301 |
| VASP | r2scan+rvv10 | 600 | K2Rb4Si2F14 | 15.318 | 5 | −210.50488 | 0.077 | 0.0034 |
| VASP | r2scan+rvv10 | 600 | K2Rb4Si2F14 | 15.318 | 19 | −210.50506 | 0.079 | 0.0035 |
